# A search for the voltage window for S10: In3Ag3N4O16

Its self-consistent runs, the preliminary ones and those for corrections included. Energies and band edges depend on the cutoff and k-points, and different programs and functionals share no zero
| Program | Functional | Cutoff (eV) | Cell | Å³/atom | k-points | Energy (eV) | Pressure (GPa) | Largest force (eV/Å) |
| --- | --- | --- | --- | --- | --- | --- | --- | --- |
| VASP | r2scan+rvv10 (spin) | 500 | In16O24 | 13.093 | 4 | −570.43758 |  | 0.0326 |
| VASP | r2scan+rvv10 | 600 | In16O24 | 13.003 | 3 | −570.41631 | 0.024 | 0.0049 |
| VASP | r2scan+rvv10 | 600 | In16O24 | 13.003 | 8 | −570.43170 | 0.065 | 0.0064 |
| VASP | r2scan+rvv10 (spin) | 500 | Ag8N8O24 | 13.100 | 6 | −373.24293 |  | 0.2237 |
| VASP | r2scan+rvv10 | 600 | Ag8N8O24 | 12.211 | 5 | −373.83251 | −0.008 | 0.0075 |
| VASP | r2scan+rvv10 | 600 | Ag8N8O24 | 12.211 | 16 | −373.83297 | −0.107 | 0.0080 |
| VASP | r2scan+rvv10 (spin) | 500 | In1N5O14 | 13.765 | 6 | −156.62825 |  | 0.7250 |
| VASP | r2scan+rvv10 | 600 | In1N5O14 | 12.179 | 6 | −156.93611 | −0.081 | 0.0377 |
| VASP | r2scan+rvv10 | 600 | In1N5O14 | 12.186 | 6 | −156.93715 | 0.017 | 0.0090 |
| VASP | r2scan+rvv10 | 600 | In1N5O14 | 12.186 | 18 | −156.93762 | −0.171 | 0.0089 |
| VASP | r2scan+rvv10 (spin) | 500 | In1Ag1O2 | 14.782 | 14 | −57.61595 |  | 0.0464 |
| VASP | r2scan+rvv10 | 600 | In1Ag1O2 | 14.579 | 14 | −57.63267 | 0.047 | 0.0094 |
| VASP | r2scan+rvv10 | 600 | In1Ag1O2 | 14.579 | 48 | −57.63322 | 0.058 | 0.0096 |
| VASP | r2scan+rvv10 | 600 | In1Ag1O2 | 14.579 | 49 | −57.63320 | 0.056 | 0.0095 |
| VASP | r2scan+rvv10 (spin) | 500 | Li2N2O6 | 9.478 | 13 | −71.46909 |  | 0.1418 |
| VASP | r2scan+rvv10 | 600 | Li2N2O6 | 9.217 | 10 | −71.52427 | 0.032 | 0.0061 |
| VASP | r2scan+rvv10 | 600 | Li2N2O6 | 9.217 | 32 | −71.52424 | −0.195 | 0.0064 |
| VASP | r2scan+rvv10 (spin) | 500 | In2Ag2O4 | 14.785 | 14 | −115.22930 |  | 0.0657 |
| VASP | r2scan+rvv10 | 600 | In2Ag2O4 | 14.581 | 14 | −115.26400 | 0.059 | 0.0104 |
| VASP | r2scan+rvv10 | 600 | In2Ag2O4 | 14.581 | 42 | −115.26611 | 0.054 | 0.0100 |
| VASP | r2scan+rvv10 | 600 | In2Ag2O4 | 14.581 | 24 | −115.26616 | 0.053 | 0.0101 |
| VASP | r2scan+rvv10 (spin) | 500 | Ag8N8O24 | 12.975 | 6 | −373.12702 |  | 0.2154 |
| VASP | r2scan+rvv10 | 600 | Ag8N8O24 | 12.205 | 5 | −373.83211 | 0.013 | 0.0277 |
| VASP | r2scan+rvv10 | 600 | Ag8N8O24 | 12.205 | 16 | −373.83377 | −0.108 | 0.0269 |
| VASP | r2scan+rvv10 (spin) | 500 | Ag2N2O6 | 12.947 | 10 | −93.27181 |  | 0.2843 |
| VASP | r2scan+rvv10 | 600 | Ag2N2O6 | 11.998 | 5 | −93.43185 | −0.008 | 0.0122 |
| VASP | r2scan+rvv10 | 600 | Ag2N2O6 | 11.998 | 28 | −93.43222 | −0.117 | 0.0118 |
